# The sliding calculation for F1: Mg5Sb4S2O9

Its self-consistent runs
| Program | Functional | Cutoff (eV) | Cell | Å³/atom | k-points | Energy (eV) | Pressure (GPa) | Largest force (eV/Å) |
| --- | --- | --- | --- | --- | --- | --- | --- | --- |
| VASP | r2scan+rvv10 | 600 | Mg5Sb4O9S2 | 16.626 | 31 | −228.85496 | 0.041 | 0.0115 |
| VASP | r2scan+rvv10 | 600 | Mg5Sb4O9S2 | 17.410 | 31 | −227.81826 | 0.295 | 1.6600 |
| VASP | r2scan+rvv10 | 600 | Mg5Sb4O9S2 | 16.927 | 31 | −228.84106 | −0.200 | 0.1358 |
| VASP | r2scan+rvv10 | 600 | Mg5Sb4O9S2 | 18.276 | 31 | −228.17463 | −0.463 | 1.0724 |
| VASP | r2scan+rvv10 | 600 | Mg5Sb4O9S2 | 19.110 | 31 | −228.21315 | −0.698 | 1.0528 |
| VASP | r2scan+rvv10 | 600 | Mg5Sb4O9S2 | 18.822 | 31 | −228.21787 | −0.645 | 1.0559 |
| VASP | r2scan+rvv10 | 600 | Mg5Sb4O9S2 | 17.108 | 31 | −228.08446 | 0.015 | 0.8682 |
| VASP | r2scan+rvv10 | 600 | Mg5Sb4O9S2 | 17.794 | 31 | −228.28159 | −0.522 | 0.7798 |
| VASP | r2scan+rvv10 | 600 | Mg5Sb4O9S2 | 18.348 | 31 | −228.30591 | −0.709 | 0.8317 |
| VASP | r2scan+rvv10 | 600 | Mg5Sb4O9S2 | 17.209 | 31 | −228.37199 | 0.390 | 0.8445 |
| VASP | r2scan+rvv10 | 600 | Mg5Sb4O9S2 | 17.689 | 31 | −228.45827 | −0.065 | 0.7343 |
| VASP | r2scan+rvv10 | 600 | Mg5Sb4O9S2 | 18.037 | 31 | −228.46788 | −0.286 | 0.7100 |
| VASP | r2scan+rvv10 | 600 | Mg5Sb4O9S2 | 17.470 | 31 | −227.97238 | 0.412 | 1.5800 |
| VASP | r2scan+rvv10 | 600 | Mg5Sb4O9S2 | 18.224 | 31 | −228.22498 | −0.278 | 1.0803 |
| VASP | r2scan+rvv10 | 600 | Mg5Sb4O9S2 | 18.949 | 31 | −228.25674 | −0.563 | 1.0581 |
| VASP | r2scan+rvv10 | 600 | Mg5Sb4O9S2 | 18.714 | 31 | −228.26001 | −0.501 | 1.0649 |
| VASP | r2scan+rvv10 | 600 | Mg5Sb4O9S2 | 17.189 | 31 | −227.41283 | 0.381 | 2.4705 |
| VASP | r2scan+rvv10 | 600 | Mg5Sb4O9S2 | 18.282 | 31 | −228.07547 | −0.563 | 0.9692 |
| VASP | r2scan+rvv10 | 600 | Mg5Sb4O9S2 | 19.488 | 31 | −228.14245 | −0.743 | 0.9941 |
| VASP | r2scan+rvv10 | 600 | Mg5Sb4O9S2 | 19.038 | 31 | −228.14886 | −0.726 | 0.9867 |
| VASP | r2scan+rvv10 | 600 | Mg5Sb4O9S2 | 17.329 | 31 | −228.42794 | 0.243 | 0.9048 |
| VASP | r2scan+rvv10 | 600 | Mg5Sb4O9S2 | 17.789 | 31 | −228.50111 | −0.138 | 0.7416 |
| VASP | r2scan+rvv10 | 600 | Mg5Sb4O9S2 | 18.027 | 31 | −228.50671 | −0.275 | 0.7393 |
| VASP | r2scan+rvv10 | 600 | Mg5Sb4O9S2 | 17.691 | 31 | −227.83289 | 1.039 | 1.8790 |
| VASP | r2scan+rvv10 | 600 | Mg5Sb4O9S2 | 18.692 | 31 | −228.28645 | −0.201 | 0.6140 |
| VASP | r2scan+rvv10 | 600 | Mg5Sb4O9S2 | 19.096 | 31 | −228.30695 | −0.404 | 0.6901 |
| VASP | r2scan+rvv10 | 600 | Mg5Sb4O9S2 | 16.767 | 31 | −227.72779 | 0.227 | 1.7789 |
| VASP | r2scan+rvv10 | 600 | Mg5Sb4O9S2 | 17.641 | 31 | −228.12628 | −0.524 | 1.0622 |
| VASP | r2scan+rvv10 | 600 | Mg5Sb4O9S2 | 18.031 | 31 | −228.18450 | −0.676 | 1.0334 |
| VASP | r2scan+rvv10 | 600 | Mg5Sb4O9S2 | 18.563 | 31 | −228.20454 | −0.771 | 1.0192 |
| VASP | r2scan+rvv10 | 600 | Mg5Sb4O9S2 | 17.249 | 31 | −228.29237 | 0.596 | 1.1771 |
| VASP | r2scan+rvv10 | 600 | Mg5Sb4O9S2 | 17.884 | 31 | −228.44970 | −0.095 | 0.6206 |
| VASP | r2scan+rvv10 | 600 | Mg5Sb4O9S2 | 18.228 | 31 | −228.46054 | −0.312 | 0.6030 |
| VASP | r2scan+rvv10 | 600 | Mg5Sb4O9S2 | 16.767 | 31 | −228.53767 | −0.103 | 0.4773 |
| VASP | r2scan+rvv10 | 600 | Mg5Sb4O9S2 | 17.032 | 31 | −228.55834 | −0.324 | 0.5330 |
| VASP | r2scan+rvv10 | 600 | Mg5Sb4O9S2 | 17.591 | 31 | −227.71308 | 1.056 | 1.8838 |
| VASP | r2scan+rvv10 | 600 | Mg5Sb4O9S2 | 18.593 | 31 | −228.21373 | −0.154 | 0.9747 |
| VASP | r2scan+rvv10 | 600 | Mg5Sb4O9S2 | 19.373 | 31 | −228.25295 | −0.475 | 0.9707 |
| VASP | r2scan+rvv10 | 600 | Mg5Sb4O9S2 | 19.122 | 31 | −228.25678 | −0.419 | 0.9748 |
| VASP | r2scan+rvv10 | 600 | Mg5Sb4O9S2 | 16.988 | 31 | −228.24604 | 0.256 | 1.6063 |
| VASP | r2scan+rvv10 | 600 | Mg5Sb4O9S2 | 17.621 | 31 | −228.40226 | −0.337 | 1.2128 |
| VASP | r2scan+rvv10 | 600 | Mg5Sb4O9S2 | 18.005 | 31 | −228.41599 | −0.536 | 1.0962 |
| VASP | r2scan+rvv10 | 600 | Mg5Sb4O9S2 | 17.430 | 31 | −227.97004 | 0.419 | 1.1164 |
| VASP | r2scan+rvv10 | 600 | Mg5Sb4O9S2 | 18.185 | 31 | −228.22856 | −0.324 | 0.7737 |
| VASP | r2scan+rvv10 | 600 | Mg5Sb4O9S2 | 18.929 | 31 | −228.25770 | −0.622 | 0.8588 |
| VASP | r2scan+rvv10 | 600 | Mg5Sb4O9S2 | 18.672 | 31 | −228.26222 | −0.544 | 0.8324 |
| VASP | r2scan+rvv10 | 600 | Mg5Sb4O9S2 | 17.570 | 31 | −227.79552 | 0.232 | 1.4543 |
| VASP | r2scan+rvv10 | 600 | Mg5Sb4O9S2 | 18.465 | 31 | −228.16313 | −0.518 | 1.0268 |
| VASP | r2scan+rvv10 | 600 | Mg5Sb4O9S2 | 19.106 | 31 | −228.19716 | −0.682 | 1.0303 |
| VASP | r2scan+rvv10 | 600 | Mg5Sb4O9S2 | 17.410 | 31 | −228.30170 | 0.515 | 1.1366 |
| VASP | r2scan+rvv10 | 600 | Mg5Sb4O9S2 | 18.033 | 31 | −228.44931 | −0.098 | 0.6215 |
| VASP | r2scan+rvv10 | 600 | Mg5Sb4O9S2 | 18.356 | 31 | −228.46148 | −0.289 | 0.5757 |
| VASP | r2scan+rvv10 | 600 | Mg5Sb4O9S2 | 17.631 | 31 | −228.13800 | 0.311 | 1.4228 |
| VASP | r2scan+rvv10 | 600 | Mg5Sb4O9S2 | 18.332 | 31 | −228.32891 | −0.303 | 1.0112 |
| VASP | r2scan+rvv10 | 600 | Mg5Sb4O9S2 | 18.672 | 31 | −228.34116 | −0.460 | 0.9983 |
| VASP | r2scan+rvv10 | 600 | Mg5Sb4O9S2 | 16.907 | 31 | −228.55046 | 0.440 | 0.6514 |
| VASP | r2scan+rvv10 | 600 | Mg5Sb4O9S2 | 17.245 | 31 | −228.58970 | 0.109 | 0.5780 |
| VASP | r2scan+rvv10 | 600 | Mg5Sb4O9S2 | 17.498 | 31 | −228.59531 | −0.080 | 0.5744 |
| VASP | r2scan+rvv10 | 600 | Mg5Sb4O9S2 | 16.927 | 31 | −228.38739 | 0.099 | 0.9546 |
| VASP | r2scan+rvv10 | 600 | Mg5Sb4O9S2 | 17.418 | 31 | −228.47440 | −0.341 | 0.6116 |
| VASP | r2scan+rvv10 | 600 | Mg5Sb4O9S2 | 17.685 | 31 | −228.48186 | −0.496 | 0.6383 |
| VASP | r2scan+rvv10 | 600 | Mg5Sb4O9S2 | 17.309 | 31 | −228.22410 | 0.621 | 1.3275 |
| VASP | r2scan+rvv10 | 600 | Mg5Sb4O9S2 | 17.994 | 31 | −228.41034 | −0.109 | 0.5341 |
| VASP | r2scan+rvv10 | 600 | Mg5Sb4O9S2 | 18.364 | 31 | −228.42325 | −0.335 | 0.5676 |
| VASP | r2scan+rvv10 | 600 | Mg5Sb4O9S2 | 16.968 | 31 | −228.31722 | −0.194 | 1.0450 |
| VASP | r2scan+rvv10 | 600 | Mg5Sb4O9S2 | 17.355 | 31 | −228.37164 | −0.468 | 1.0080 |
| VASP | r2scan+rvv10 | 600 | Mg5Sb4O9S2 | 17.715 | 31 | −228.38246 | −0.631 | 0.9911 |
| VASP | r2scan+rvv10 | 600 | Mg5Sb4O9S2 | 17.430 | 31 | −227.10469 | 0.478 | 2.7605 |
| VASP | r2scan+rvv10 | 600 | Mg5Sb4O9S2 | 18.636 | 31 | −228.00335 | −0.580 | 1.0247 |
| VASP | r2scan+rvv10 | 600 | Mg5Sb4O9S2 | 19.841 | 31 | −228.08985 | −0.726 | 1.0191 |
| VASP | r2scan+rvv10 | 600 | Mg5Sb4O9S2 | 19.516 | 31 | −228.09168 | −0.723 | 1.0193 |
| VASP | r2scan+rvv10 | 600 | Mg5Sb4O9S2 | 17.209 | 31 | −227.93808 | 0.694 | 1.4612 |
| VASP | r2scan+rvv10 | 600 | Mg5Sb4O9S2 | 17.992 | 31 | −228.23241 | −0.149 | 1.1216 |
| VASP | r2scan+rvv10 | 600 | Mg5Sb4O9S2 | 19.100 | 31 | −228.26619 | −0.589 | 1.0334 |
| VASP | r2scan+rvv10 | 600 | Mg5Sb4O9S2 | 18.537 | 31 | −228.28254 | −0.443 | 1.0570 |
| VASP | r2scan+rvv10 | 600 | Mg5Sb4O9S2 | 17.229 | 31 | −228.57013 | 0.012 | 0.9753 |
| VASP | r2scan+rvv10 | 600 | Mg5Sb4O9S2 | 17.572 | 31 | −228.60341 | −0.261 | 0.8427 |
| VASP | r2scan+rvv10 | 600 | Mg5Sb4O9S2 | 16.746 | 31 | −227.81585 | 0.141 | 1.8173 |
| VASP | r2scan+rvv10 | 600 | Mg5Sb4O9S2 | 17.611 | 31 | −228.18413 | −0.594 | 0.9068 |
| VASP | r2scan+rvv10 | 600 | Mg5Sb4O9S2 | 18.684 | 31 | −228.22903 | −0.829 | 0.9635 |
| VASP | r2scan+rvv10 | 600 | Mg5Sb4O9S2 | 18.214 | 31 | −228.23957 | −0.768 | 0.9438 |
| VASP | r2scan+rvv10 | 600 | Mg5Sb4O9S2 | 17.369 | 31 | −228.24442 | 0.623 | 1.0864 |
| VASP | r2scan+rvv10 | 600 | Mg5Sb4O9S2 | 18.015 | 31 | −228.41310 | −0.059 | 0.6674 |
| VASP | r2scan+rvv10 | 600 | Mg5Sb4O9S2 | 18.451 | 31 | −228.42786 | −0.323 | 0.6091 |
| VASP | r2scan+rvv10 | 600 | Mg5Sb4O9S2 | 18.129 | 31 | −228.46338 | −0.253 | 0.6676 |
| VASP | r2scan+rvv10 | 600 | Mg5Sb4O9S2 | 17.351 | 31 | −228.25782 | −0.121 | 1.2699 |
| VASP | r2scan+rvv10 | 600 | Mg5Sb4O9S2 | 17.719 | 31 | −228.30972 | −0.367 | 1.1739 |
| VASP | r2scan+rvv10 | 600 | Mg5Sb4O9S2 | 18.177 | 31 | −228.32175 | −0.567 | 1.1001 |
| VASP | r2scan+rvv10 | 600 | Mg5Sb4O9S2 | 18.129 | 31 | −227.88316 | −0.453 | 1.2009 |
| VASP | r2scan+rvv10 | 600 | Mg5Sb4O9S2 | 18.764 | 31 | −228.05613 | −0.680 | 1.0419 |
| VASP | r2scan+rvv10 | 600 | Mg5Sb4O9S2 | 19.522 | 31 | −228.09295 | −0.744 | 1.0309 |
